# A pull to the peak of the stress for S2: Rb9Ca5Sn4H27

Its self-consistent runs, the preliminary ones and those for corrections included. Energies and band edges depend on the cutoff and k-points, and different programs and functionals share no zero. A gap that is reported also takes in k-points off these meshes
| Program | Functional | Cutoff (eV) | Cell | Å³/atom | k-points | Energy (eV) | Band edges on its mesh (eV) | Pressure (GPa) | Largest force (eV/Å) |
| --- | --- | --- | --- | --- | --- | --- | --- | --- | --- |
| Our DFT code | r2scan+rvv10 | 500 | Rb9Ca5Sn4H27 | 19.345 | 7 | −63183.10947 | 3.3496 5.6155 | 0.000 | 0.0009 |
| Our DFT code | r2scan+rvv10 | 500 | Rb9Ca5Sn4H27 | 19.345 | 31 | −63183.10945 | 3.3517 5.6104 | 0.000 | 0.0009 |
| Our DFT code | r2scan+rvv10 | 500 | Rb9Ca5Sn4H27 | 19.430 | 13 | −63183.10238 | 3.3353 5.5992 | −0.074 | 0.0010 |
| Our DFT code | r2scan+rvv10 | 500 | Rb9Ca5Sn4H27 | 19.624 | 13 | −63183.09518 | 3.2669 5.5389 | −0.239 | 0.0019 |
| Our DFT code | r2scan+rvv10 | 500 | Rb9Ca5Sn4H27 | 19.624 | 13 | −63183.09628 | 3.2679 5.5262 | −0.209 | 0.0008 |
| Our DFT code | r2scan+rvv10 | 500 | Rb9Ca5Sn4H27 | 19.429 | 13 | −63183.09625 | 3.3346 5.5938 | −0.069 | 0.0014 |
| Our DFT code | r2scan+rvv10 | 500 | Rb9Ca5Sn4H27 | 19.429 | 13 | −63183.09964 | 3.3275 5.5951 | −0.089 | 0.0006 |
| Our DFT code | r2scan+rvv10 | 500 | Rb9Ca5Sn4H27 | 19.429 | 13 | −63183.09641 | 3.3400 5.6155 | −0.064 | 0.0016 |
| Our DFT code | r2scan+rvv10 | 500 | Rb9Ca5Sn4H27 | 19.439 | 13 | −63183.10249 | 3.3316 5.5960 | −0.084 | 0.0013 |
| Our DFT code | r2scan+rvv10 | 500 | Rb9Ca5Sn4H27 | 19.708 | 13 | −63183.00756 | 3.2735 5.5455 | −0.288 | 0.0008 |
| Our DFT code | r2scan+rvv10 | 500 | Rb9Ca5Sn4H27 | 19.725 | 13 | −63183.00762 | 3.2688 5.5409 | −0.300 | 0.0018 |
| Our DFT code | r2scan+rvv10 | 500 | Rb9Ca5Sn4H27 | 20.083 | 13 | −63182.75244 | 3.2051 5.4826 | −0.464 | 0.0004 |
| Our DFT code | r2scan+rvv10 | 500 | Rb9Ca5Sn4H27 | 20.113 | 13 | −63182.75312 | 3.1998 5.4764 | −0.492 | 0.0004 |
| Our DFT code | r2scan+rvv10 | 500 | Rb9Ca5Sn4H27 | 20.102 | 13 | −63182.75317 | 3.2050 5.4809 | −0.486 | 0.0011 |
| Our DFT code | r2scan+rvv10 | 500 | Rb9Ca5Sn4H27 | 20.453 | 13 | −63182.43328 | 3.1306 5.3396 | −0.531 | 0.0013 |
| Our DFT code | r2scan+rvv10 | 500 | Rb9Ca5Sn4H27 | 20.395 | 13 | −63182.43965 | 3.1638 5.3781 | −0.520 | 0.0010 |
| Our DFT code | r2scan+rvv10 | 500 | Rb9Ca5Sn4H27 | 20.164 | 13 | −63182.47958 | 3.2662 5.5258 | −0.379 | 0.0003 |
| Our DFT code | r2scan+rvv10 | 500 | Rb9Ca5Sn4H27 | 20.315 | 13 | −63182.58616 | 3.1838 5.4586 | −0.251 | 0.0020 |
| Our DFT code | r2scan+rvv10 | 500 | Rb9Ca5Sn4H27 | 20.277 | 13 | −63182.57335 | 3.1516 5.5043 | −0.121 | 0.0003 |
| Our DFT code | r2scan+rvv10 | 500 | Rb9Ca5Sn4H27 | 20.173 | 13 | −63182.61909 | 3.2066 5.5609 | −0.141 | 0.0008 |
| Our DFT code | r2scan+rvv10 | 500 | Rb9Ca5Sn4H27 | 20.108 | 13 | −63182.62969 | 3.2328 5.5833 | −0.092 | 0.0008 |
| Our DFT code | r2scan+rvv10 | 500 | Rb9Ca5Sn4H27 | 20.012 | 13 | −63182.63834 | 3.2597 5.6120 | −0.003 | 0.0013 |
| Our DFT code | r2scan+rvv10 | 500 | Rb9Ca5Sn4H27 | 20.077 | 13 | −63182.64055 | 3.2387 5.5875 | −0.050 | 0.0008 |
| Our DFT code | r2scan+rvv10 | 500 | Rb9Ca5Sn4H27 | 20.077 | 13 | −63182.64070 | 3.2377 5.5885 | −0.049 | 0.0010 |
| Our DFT code | r2scan+rvv10 | 500 | Rb9Ca5Sn4H27 | 20.082 | 13 | −63182.64072 | 3.2360 5.5867 | −0.053 | 0.0007 |
| Our DFT code | r2scan+rvv10 | 500 | Rb9Ca5Sn4H27 | 19.916 | 13 | −63182.89427 | 3.2370 5.5133 | −0.411 | 0.0022 |
| Our DFT code | r2scan+rvv10 | 500 | Rb9Ca5Sn4H27 | 19.912 | 13 | −63182.89430 | 3.2377 5.5120 | −0.408 | 0.0014 |
| Our DFT code | r2scan+rvv10 | 500 | Rb9Ca5Sn4H27 | 20.281 | 13 | −63182.59550 | 3.1665 5.4199 | −0.524 | 0.0013 |
| Our DFT code | r2scan+rvv10 | 500 | Rb9Ca5Sn4H27 | 20.255 | 13 | −63182.59652 | 3.1795 5.4334 | −0.518 | 0.0011 |
| Our DFT code | r2scan+rvv10 | 500 | Rb9Ca5Sn4H27 | 20.232 | 13 | −63182.59676 | 3.1911 5.4439 | −0.510 | 0.0011 |
| Our DFT code | r2scan+rvv10 | 500 | Rb9Ca5Sn4H27 | 20.168 | 13 | −63182.67583 | 3.1994 5.4647 | −0.504 | 0.0011 |
| Our DFT code | r2scan+rvv10 | 500 | Rb9Ca5Sn4H27 | 20.293 | 13 | −63182.51839 | 3.1865 5.4204 | −0.508 | 0.0019 |
| Our DFT code | r2scan+rvv10 | 500 | Rb9Ca5Sn4H27 | 20.272 | 13 | −63182.51864 | 3.1964 5.4312 | −0.500 | 0.0007 |
